# A shear to the peak of the stress for S1: Ce3Sc5Al8O24

Its self-consistent runs, the preliminary ones and those for corrections included. Energies and band edges depend on the program, functional, cutoff and k-points. A gap that is reported also takes in k-points off these meshes. This build of our DFT code has its own zero of energy, so its totals and levels can't be compared with an earlier build's, and its gaps can differ too
| Program | Functional | Cutoff (eV) | Cell | Å³/atom | k-points | Energy (eV) | Band edges on its mesh (eV) | Pressure (GPa) | Largest force (eV/Å) |
| --- | --- | --- | --- | --- | --- | --- | --- | --- | --- |
| Our DFT code | r2scan+rvv10 (spin) | 500 | Ce3Sc5Al8O24 | 11.964 | 13 | −337.35244 | −2.1481 −1.1704 | 0.013 | 0.1786 |
| Our DFT code | r2scan+rvv10 (spin) | 500 | Ce3Sc5Al8O24 | 11.966 | 26 | −337.35712 | −2.1359 −1.1512 | −0.001 | 0.0029 |
| Our DFT code | r2scan+rvv10 (spin) | 500 | Ce3Sc5Al8O24 | 11.966 | 52 | −337.35712 | −2.1359 −1.1538 | −0.001 | 0.0029 |
| Our DFT code | r2scan+rvv10 (spin) | 500 | Ce3Sc5Al8O24 | 11.966 | 50 | −337.35712 | −2.1361 −1.1529 | −0.001 | 0.0029 |
| Our DFT code | r2scan+rvv10 (spin) | 500 | Ce3Sc5Al8O24 | 11.966 | 42 | −337.34076 | −2.1377 −1.1652 | 0.093 | 0.0010 |
| Our DFT code | r2scan+rvv10 (spin) | 500 | Ce3Sc5Al8O24 | 12.085 | 42 | −337.31138 | −2.1919 −1.2154 | −1.288 | 0.0007 |
| Our DFT code | r2scan+rvv10 (spin) | 500 | Ce3Sc5Al8O24 | 12.085 | 42 | −337.30411 | −2.1888 −1.2035 | −1.253 | 0.0020 |
| Our DFT code | r2scan+rvv10 (spin) | 500 | Ce3Sc5Al8O24 | 12.085 | 42 | −337.30879 | −2.1870 −1.1987 | −1.147 | 0.0021 |
| Our DFT code | r2scan+rvv10 (spin) | 500 | Ce3Sc5Al8O24 | 11.966 | 42 | −337.33295 | −2.1510 −1.1720 | 0.146 | 0.0011 |
| Our DFT code | r2scan+rvv10 (spin) | 500 | Ce3Sc5Al8O24 | 11.966 | 42 | −337.33443 | −2.1337 −1.1626 | 0.005 | 0.0017 |
| Our DFT code | r2scan+rvv10 (spin) | 500 | Ce3Sc5Al8O24 | 11.973 | 42 | −337.34170 | −2.1430 −1.1702 | −0.003 | 0.0012 |
| Our DFT code | r2scan+rvv10 (spin) | 500 | Ce3Sc5Al8O24 | 11.996 | 42 | −337.12979 | −2.1499 −1.2353 | 0.097 | 0.0016 |
| Our DFT code | r2scan+rvv10 (spin) | 500 | Ce3Sc5Al8O24 | 12.005 | 42 | −337.13033 | −2.1534 −1.2393 | 0.004 | 0.0012 |
| Our DFT code | r2scan+rvv10 (spin) | 500 | Ce3Sc5Al8O24 | 12.046 | 42 | −336.49021 | −2.1724 −1.3059 | 0.187 | 0.0009 |
| Our DFT code | r2scan+rvv10 (spin) | 500 | Ce3Sc5Al8O24 | 12.065 | 42 | −336.49129 | −2.1820 −1.3160 | −0.004 | 0.0004 |
| Our DFT code | r2scan+rvv10 (spin) | 500 | Ce3Sc5Al8O24 | 12.125 | 42 | −335.47814 | −2.2460 −1.3435 | 0.245 | 0.0058 |
| Our DFT code | r2scan+rvv10 (spin) | 500 | Ce3Sc5Al8O24 | 12.151 | 42 | −335.54808 | −2.2836 −1.2932 | 0.678 | 0.0037 |
| Our DFT code | r2scan+rvv10 (spin) | 500 | Ce3Sc5Al8O24 | 12.366 | 42 | −335.61076 | −2.3578 −1.3188 | −0.778 | 0.0027 |
| Our DFT code | r2scan+rvv10 (spin) | 500 | Ce3Sc5Al8O24 | 12.252 | 19 | −335.62973 | −2.3189 −1.2940 | 0.162 | 0.0097 |
| Our DFT code | r2scan+rvv10 (spin) | 500 | Ce3Sc5Al8O24 | 12.265 | 19 | −335.63092 | −2.3225 −1.2982 | 0.034 | 0.0059 |
| Our DFT code | r2scan+rvv10 (spin) | 500 | Ce3Sc5Al8O24 | 12.463 | 19 | −334.56684 | −2.3644 −1.3133 | −0.296 | 0.0096 |
| Our DFT code | r2scan+rvv10 (spin) | 500 | Ce3Sc5Al8O24 | 12.384 | 19 | −334.58466 | −2.3603 −1.3048 | 0.227 | 0.0131 |
| Our DFT code | r2scan+rvv10 (spin) | 500 | Ce3Sc5Al8O24 | 12.415 | 19 | −334.60283 | −2.3704 −1.3138 | 0.023 | 0.0088 |
| Our DFT code | r2scan+rvv10 (spin) | 500 | Ce3Sc5Al8O24 | 12.565 | 19 | −333.35812 | −2.3692 −1.3329 | 0.639 | 0.0099 |
| Our DFT code | r2scan+rvv10 (spin) | 500 | Ce3Sc5Al8O24 | 12.637 | 19 | −333.37614 | −2.3754 −1.3468 | 0.273 | 0.0033 |
| Our DFT code | r2scan+rvv10 (spin) | 500 | Ce3Sc5Al8O24 | 12.704 | 19 | −333.39324 | −2.3679 −1.3599 | 0.104 | 0.0039 |
| Our DFT code | r2scan+rvv10 (spin) | 500 | Ce3Sc5Al8O24 | 12.971 | 19 | −333.41092 | −2.3802 −1.4315 | −0.884 | 0.0083 |
| Our DFT code | r2scan+rvv10 (spin) | 500 | Ce3Sc5Al8O24 | 12.971 | 42 | −333.41093 | −2.3802 −1.4315 | −0.884 | 0.0083 |
| Our DFT code | r2scan+rvv10 (spin) | 500 | Ce3Sc5Al8O24 | 12.772 | 42 | −333.40987 | −2.3553 −1.3773 | 0.009 | 0.0030 |
| Our DFT code | r2scan+rvv10 (spin) | 500 | Ce3Sc5Al8O24 | 12.798 | 42 | −333.41478 | −2.3537 −1.3847 | −0.051 | 0.0069 |
| Our DFT code | r2scan+rvv10 (spin) | 500 | Ce3Sc5Al8O24 | 12.808 | 42 | −333.41645 | −2.3547 −1.3896 | −0.076 | 0.0106 |
| Our DFT code | r2scan+rvv10 (spin) | 500 | Ce3Sc5Al8O24 | 12.798 | 42 | −333.41533 | −2.3518 −1.3872 | −0.012 | 0.0029 |
| Our DFT code | r2scan+rvv10 (spin) | 500 | Ce3Sc5Al8O24 | 13.187 | 42 | −332.27651 | −2.4463 −1.5029 | −0.880 | 0.0044 |
| Our DFT code | r2scan+rvv10 (spin) | 500 | Ce3Sc5Al8O24 | 13.052 | 42 | −332.27352 | −2.4089 −1.4697 | −0.037 | 0.0052 |
| Our DFT code | r2scan+rvv10 (spin) | 500 | Ce3Sc5Al8O24 | 13.043 | 42 | −332.27723 | −2.4053 −1.4659 | −0.008 | 0.0070 |
| Our DFT code | r2scan+rvv10 (spin) | 500 | Ce3Sc5Al8O24 | 13.290 | 42 | −331.06146 | −2.4977 −1.5690 | −0.793 | 0.0036 |
| Our DFT code | r2scan+rvv10 (spin) | 500 | Ce3Sc5Al8O24 | 13.159 | 42 | −331.06442 | −2.4608 −1.5407 | 0.025 | 0.0078 |
| Our DFT code | r2scan+rvv10 (spin) | 500 | Ce3Sc5Al8O24 | 13.157 | 42 | −331.07013 | −2.4583 −1.5380 | 0.030 | 0.0095 |
| Our DFT code | r2scan+rvv10 (spin) | 500 | Ce3Sc5Al8O24 | 13.272 | 42 | −329.84730 | −2.4962 −1.6544 | −0.949 | 0.0090 |
| Our DFT code | r2scan+rvv10 (spin) | 500 | Ce3Sc5Al8O24 | 13.142 | 42 | −329.84577 | −2.4584 −1.6390 | −0.170 | 0.0024 |
| Our DFT code | r2scan+rvv10 (spin) | 500 | Ce3Sc5Al8O24 | 13.103 | 42 | −329.84686 | −2.4498 −1.6334 | 0.015 | 0.0089 |
| Our DFT code | r2scan+rvv10 (spin) | 500 | Ce3Sc5Al8O24 | 13.100 | 42 | −331.68253 | −2.4308 −1.4987 | 0.076 | 0.0022 |
| Our DFT code | r2scan+rvv10 (spin) | 500 | Ce3Sc5Al8O24 | 13.111 | 42 | −331.68605 | −2.4343 −1.5011 | −0.003 | 0.0027 |
| Our DFT code | r2scan+rvv10 (spin) | 500 | Ce3Sc5Al8O24 | 13.130 | 42 | −330.43151 | −2.4526 −1.5718 | 0.104 | 0.0058 |
| Our DFT code | r2scan+rvv10 (spin) | 500 | Ce3Sc5Al8O24 | 13.146 | 42 | −330.43120 | −2.4571 −1.5740 | 0.002 | 0.0034 |
